# A search for the whole electrode reaction for S2: MnSnOF6

Its self-consistent runs, the preliminary ones and those for corrections included. Energies and band edges depend on the cutoff and k-points, and different programs and functionals share no zero
| Program | Functional | Cutoff (eV) | Cell | Å³/atom | k-points | Energy (eV) | Pressure (GPa) | Largest force (eV/Å) |
| --- | --- | --- | --- | --- | --- | --- | --- | --- |
| VASP | r2scan+rvv10 (spin) | 500 | O8 | 12.975 | 12 | −45.84282 |  | 0.6843 |
| VASP | r2scan+rvv10 (spin) | 600 | O8 | 16.454 | 12 | −46.56325 | 0.070 | 0.0352 |
| VASP | r2scan+rvv10 (spin) | 600 | O8 | 16.393 | 9 | −46.56359 | 0.007 | 0.0042 |
| VASP | r2scan+rvv10 | 500 | O8 | 16.393 | 9 | −40.87265 |  | 0.2181 |
| VASP | r2scan+rvv10 (spin) | 500 | O8 | 16.393 | 9 | −46.54343 |  | 0.1065 |
| VASP | r2scan+rvv10 (spin) | 500 | O8 | 16.393 | 9 | −46.54144 |  | 0.0978 |
| VASP | r2scan+rvv10 (spin) | 500 | O16 | 16.393 | 9 | −93.06972 |  | 0.0945 |
| VASP | r2scan+rvv10 (spin) | 500 | O16 | 16.393 | 10 | −93.08538 |  | 0.0902 |
| VASP | r2scan+rvv10 (spin) | 600 | O8 | 16.393 | 26 | −46.56325 | −0.108 | 0.0045 |
| VASP | r2scan+rvv10 (spin) | 500 | O8 | 12.975 | 24 | −45.84319 |  | 0.6848 |
| VASP | r2scan+rvv10 (spin) | 500 | O8 | 12.975 | 24 | −46.15198 |  | 0.6853 |
| VASP | r2scan+rvv10 (spin) | 500 | O16 | 12.975 | 22 | −92.15458 |  | 0.7489 |
| VASP | r2scan+rvv10 (spin) | 500 | Mn2F6 | 13.668 | 17 | −71.84267 |  | 0.0373 |
| VASP | r2scan+rvv10 (spin) | 600 | Mn2F6 | 12.474 | 24 | −71.87830 | 0.064 | 0.0153 |
| VASP | r2scan+rvv10 (spin) | 600 | Mn2F6 | 12.378 | 17 | −71.90094 | −0.024 | 0.0120 |
| VASP | r2scan+rvv10 (spin) | 600 | Mn2F6 | 12.378 | 68 | −71.89097 | 0.122 | 0.0817 |
| VASP | r2scan+rvv10 (spin) | 500 | Mn2F6 | 12.378 | 44 | −71.58267 |  | 1.0577 |
| VASP | r2scan+rvv10 (spin) | 500 | Mn2F6 | 12.378 | 44 | −71.88556 |  | 0.0838 |
| VASP | r2scan+rvv10 (spin) | 500 | Mn4F12 | 12.378 | 26 | −143.61749 |  | 0.4294 |
| VASP | r2scan+rvv10 (spin) | 500 | Mn4F12 | 12.378 | 26 | −143.23632 |  | 0.9009 |
| VASP | r2scan+rvv10 (spin) | 500 | Mn4F12 | 12.378 | 25 | −143.51245 |  | 0.4995 |
| VASP | r2scan+rvv10 (spin) | 500 | Mn2F6 | 12.378 | 46 | −71.87710 |  | 0.0594 |
| VASP | r2scan+rvv10 (spin) | 500 | Mn4F12 | 12.378 | 25 | −143.51785 |  | 0.5376 |
| VASP | r2scan+rvv10 (spin) | 500 | Mn2F6 | 12.378 | 46 | −71.87852 |  | 0.0607 |
| VASP | r2scan+rvv10 (spin) | 600 | Mn2F6 | 11.723 | 17 | −71.80480 | −0.010 | 0.0059 |
| VASP | r2scan+rvv10 (spin) | 600 | Mn2F6 | 12.378 | 150 | −71.89232 | 0.125 | 0.0358 |
| VASP | r2scan+rvv10 (spin) | 500 | Sn1F4 | 13.964 | 12 | −48.78320 |  | 0.0915 |
| VASP | r2scan+rvv10 | 600 | Sn1F4 | 12.741 | 12 | −48.84152 | 0.054 | 0.0198 |
| VASP | r2scan+rvv10 | 600 | Sn1F4 | 12.714 | 12 | −48.84157 | 0.004 | 0.0015 |
| VASP | r2scan+rvv10 | 600 | Sn1F4 | 12.714 | 38 | −48.84149 | −0.035 | 0.0012 |
| VASP | r2scan+rvv10 (spin) | 500 | Mn2O4 | 9.216 | 24 | −67.52365 |  | 0.0808 |
| VASP | r2scan+rvv10 (spin) | 600 | Mn2O4 | 9.145 | 24 | −67.55967 | 0.190 | 0.0027 |
| VASP | r2scan+rvv10 (spin) | 600 | Mn2O4 | 9.145 | 84 | −67.56318 | 0.190 | 0.0009 |
| VASP | r2scan+rvv10 | 500 | Mn2O4 | 9.145 | 36 | −64.30268 |  | 0.3755 |
| VASP | r2scan+rvv10 (spin) | 500 | Mn2O4 | 9.145 | 36 | −67.52875 |  | 0.0042 |
| VASP | r2scan+rvv10 (spin) | 500 | Mn2O4 | 9.145 | 36 | −67.63208 |  | 0.0850 |
| VASP | r2scan+rvv10 (spin) | 500 | Mn4O8 | 9.145 | 20 | −135.22481 |  | 0.2876 |
| VASP | r2scan+rvv10 (spin) | 500 | Mn2O4 | 9.145 | 40 | −67.52808 |  | 0.0040 |
| VASP | r2scan+rvv10 (spin) | 500 | Mn4O8 | 9.145 | 30 | −135.19733 |  | 0.1274 |
| VASP | r2scan+rvv10 (spin) | 500 | Mn2O4 | 9.145 | 39 | −67.52843 |  | 0.0042 |
| VASP | r2scan+rvv10 (spin) | 500 | Mn4O8 | 9.145 | 26 | −135.25944 |  | 0.0904 |
| VASP | r2scan+rvv10 (spin) | 500 | Mn4O8 | 9.145 | 36 | −135.24292 |  | 0.0985 |
| VASP | r2scan+rvv10 (spin) | 500 | Mn2O4 | 9.145 | 46 | −67.52791 |  | 0.0040 |
| VASP | r2scan+rvv10 (spin) | 600 | Mn4O8 | 9.107 | 8 | −135.30202 | 0.198 | 0.0148 |
| VASP | r2scan+rvv10 (spin) | 600 | Mn2O4 | 9.145 | 84 | −67.66625 | −1.633 | 0.0807 |
| VASP | r2scan+rvv10 (spin) | 500 | Li1F1 | 8.176 | 20 | −13.27824 |  | 0.0000 |
| VASP | r2scan+rvv10 | 600 | Li1F1 | 7.865 | 16 | −13.28396 | 0.098 | 0.0000 |
| VASP | r2scan+rvv10 | 600 | Li1F1 | 7.865 | 56 | −13.28395 | −0.220 | 0.0000 |
| VASP | r2scan+rvv10 (spin) | 500 | Li2O1 | 7.961 | 16 | −19.90133 |  | 0.0000 |
| VASP | r2scan+rvv10 | 600 | Li2O1 | 7.968 | 10 | −19.90801 | 0.002 | 0.0000 |
| VASP | r2scan+rvv10 | 600 | Li2O1 | 7.968 | 35 | −19.90823 | 0.003 | 0.0000 |
| VASP | r2scan+rvv10 (spin) | 500 | Li30Sn8 | 18.597 | 3 | −331.44026 |  | 0.0496 |
| VASP | r2scan+rvv10 | 600 | Li30Sn8 | 18.611 | 4 | −331.71200 | 0.066 | 0.0054 |
| VASP | r2scan+rvv10 | 600 | Li30Sn8 | 18.611 | 8 | −331.67467 | −0.030 | 0.0121 |
| VASP | r2scan+rvv10 (spin) | 500 | Mn1 | 11.036 | 22 | −15.58073 |  | 0.0000 |
| VASP | r2scan+rvv10 (spin) | 600 | Mn1 | 11.104 | 72 | −15.58174 | −0.119 | 0.0000 |
| VASP | r2scan+rvv10 | 500 | Mn1 | 11.104 | 120 | −15.51126 |  | 0.0000 |
| VASP | r2scan+rvv10 (spin) | 500 | Mn1 | 11.104 | 120 | −15.57607 |  | 0.0000 |
| VASP | r2scan+rvv10 (spin) | 500 | Mn2 | 11.104 | 169 | −31.43062 |  | 0.0000 |
| VASP | r2scan+rvv10 (spin) | 500 | Mn1 | 11.104 | 119 | −15.57557 |  | 0.0000 |
| VASP | r2scan+rvv10 (spin) | 500 | Mn2 | 11.104 | 175 | −31.82109 |  | 0.0000 |
| VASP | r2scan+rvv10 (spin) | 500 | Mn4 | 11.104 | 111 | −62.94160 |  | 0.7835 |
| VASP | r2scan+rvv10 (spin) | 500 | Mn1 | 11.104 | 145 | −15.57090 |  | 0.0000 |
| VASP | r2scan+rvv10 (spin) | 500 | Mn4 | 11.104 | 89 | −63.39980 |  | 0.0000 |
| VASP | r2scan+rvv10 (spin) | 500 | Mn4 | 11.104 | 282 | −63.21943 |  | 0.6362 |
| VASP | r2scan+rvv10 (spin) | 500 | Mn4 | 11.104 | 98 | −63.03994 |  | 0.3535 |
| VASP | r2scan+rvv10 (spin) | 500 | Mn1 | 12.671 | 120 | −15.63864 |  | 0.0000 |
| VASP | r2scan+rvv10 (spin) | 500 | Mn2 | 12.671 | 169 | −31.68987 |  | 0.0000 |
| VASP | r2scan+rvv10 (spin) | 500 | Mn1 | 12.671 | 119 | −15.63878 |  | 0.0000 |
| VASP | r2scan+rvv10 (spin) | 600 | Mn2 | 14.719 | 90 | −32.12108 | 0.142 | 0.0000 |
| VASP | r2scan+rvv10 (spin) | 600 | Mn2 | 14.759 | 70 | −32.12746 | −0.061 | 0.0000 |
| VASP | r2scan+rvv10 (spin) | 600 | Mn4 | 13.713 | 24 | −63.86275 | 0.180 | 0.0014 |
| VASP | r2scan+rvv10 (spin) | 600 | Mn4 | 13.595 | 20 | −63.84295 | −0.035 | 0.0036 |
| VASP | r2scan+rvv10 (spin) | 600 | Mn2 | 14.527 | 98 | −31.90369 | 0.009 | 0.0000 |
| VASP | r2scan+rvv10 (spin) | 600 | Mn2 | 14.587 | 80 | −31.90071 | −0.124 | 0.0000 |
| VASP | r2scan+rvv10 (spin) | 600 | Mn2 | 14.759 | 322 | −32.12336 | 0.064 | 0.0000 |
| VASP | r2scan+rvv10 (spin) | 500 | Mn1 | 11.036 | 120 | −15.57508 |  | 0.0000 |
| VASP | r2scan+rvv10 (spin) | 500 | Mn2 | 11.036 | 175 | −31.80678 |  | 0.0000 |
| VASP | r2scan+rvv10 (spin) | 500 | Mn1 | 11.036 | 119 | −15.57331 |  | 0.0000 |
| VASP | r2scan+rvv10 (spin) | 600 | Mn2 | 14.748 | 90 | −32.12090 | −0.001 | 0.0000 |
| VASP | r2scan+rvv10 (spin) | 600 | Mn2 | 14.764 | 70 | −32.12739 | −0.026 | 0.0000 |
| VASP | r2scan+rvv10 (spin) | 500 | Mn1 | 15.795 | 104 | −15.77858 |  | 0.0000 |
| VASP | r2scan+rvv10 (spin) | 500 | Mn2 | 15.795 | 144 | −31.95580 |  | 0.0000 |
| VASP | r2scan+rvv10 (spin) | 500 | Mn2 | 15.795 | 144 | −31.76238 |  | 0.0000 |
| VASP | r2scan+rvv10 (spin) | 500 | Li16O8 | 7.962 | 12 | −159.20865 |  | 0.0279 |
| VASP | r2scan+rvv10 | 600 | Li16O8 | 7.965 | 8 | −159.26018 | −0.021 | 0.0316 |
| VASP | r2scan+rvv10 | 600 | Li16O8 | 7.965 | 27 | −159.26097 | −0.023 | 0.0314 |
| VASP | r2scan+rvv10 (spin) | 500 | Li14Sn4 | 17.565 | 8 | −161.37037 |  | 0.0787 |
| VASP | r2scan+rvv10 | 600 | Li14Sn4 | 17.580 | 11 | −161.52175 | 0.005 | 0.0243 |
| VASP | r2scan+rvv10 | 600 | Li14Sn4 | 17.580 | 33 | −161.52746 | −0.129 | 0.0585 |
